# Phonons of F2-1 in DFT: Cs8Sr2Mn2HgPb3Br24

Calculated with VASP (r²SCAN+rVV10) and phonopy.

## The displacements

| Run | Atom | Displacement (Å) | Energy above the undisplaced cell (meV) | Restoring force over displacement (eV/Å²) | Electronic steps |
| --- | --- | --- | --- | --- | --- |
| 1 | Mn 1 | 0.0200 −0.0000 −0.0000 | 0.93 | 4.244 | 25 |
| 2 | Mn 1 | 0.0000 0.0200 0.0000 | 0.81 | 3.818 | 23 |
| 3 | Mn 1 | 0.0000 0.0069 0.0188 | 0.67 | 4.118 | 26 |
| 4 | Br 3 | 0.0200 −0.0000 −0.0000 | −0.03 | 2.799 | 25 |
| 5 | Br 3 | 0.0000 0.0200 0.0000 | 0.46 | 1.882 | 26 |
| 6 | Br 3 | 0.0000 0.0069 0.0188 | 0.18 | 1.844 | 25 |
| 7 | Br 4 | 0.0200 −0.0000 −0.0000 | 0.18 | 0.684 | 24 |
| 8 | Br 4 | 0.0000 0.0200 0.0000 | 0.73 | 5.063 | 24 |
| 9 | Br 4 | 0.0000 0.0069 0.0188 | 0.70 | 5.010 | 22 |
| 10 | Br 5 | 0.0200 −0.0000 −0.0000 | 0.24 | 2.848 | 24 |
| 11 | Br 5 | 0.0000 0.0200 0.0000 | 0.23 | 1.851 | 27 |
| 12 | Br 5 | 0.0000 0.0069 0.0188 | 0.54 | 1.864 | 22 |
| 13 | Br 6 | 0.0200 −0.0000 −0.0000 | 0.64 | 3.234 | 24 |
| 14 | Br 6 | 0.0000 0.0200 0.0000 | 0.08 | 1.660 | 22 |
| 15 | Br 6 | 0.0000 0.0069 0.0188 | 0.28 | 1.705 | 25 |
| 16 | Br 7 | 0.0200 −0.0000 −0.0000 | 0.09 | 0.474 | 22 |
| 17 | Br 7 | 0.0000 0.0200 0.0000 | 1.17 | 4.061 | 25 |
| 18 | Br 7 | 0.0000 0.0069 0.0188 | 1.07 | 4.070 | 25 |
| 19 | Br 8 | 0.0200 −0.0000 −0.0000 | 0.67 | 3.287 | 22 |
| 20 | Br 8 | 0.0000 0.0200 0.0000 | 0.34 | 1.770 | 25 |
| 21 | Br 8 | 0.0000 0.0069 0.0188 | 0.22 | 1.673 | 25 |
| 22 | Br 10 | 0.0200 −0.0000 −0.0000 | 0.17 | 0.912 | 24 |
| 23 | Br 10 | 0.0000 0.0200 0.0000 | 0.74 | 3.675 | 28 |
| 24 | Br 10 | 0.0000 0.0069 0.0188 | 0.75 | 3.699 | 27 |
| 25 | Br 11 | 0.0200 −0.0000 −0.0000 | 0.52 | 2.865 | 24 |
| 26 | Br 11 | 0.0000 0.0200 0.0000 | 0.31 | 1.740 | 25 |
| 27 | Br 11 | 0.0000 0.0069 0.0188 | 0.31 | 1.754 | 24 |
| 28 | Br 12 | 0.0200 −0.0000 −0.0000 | 0.52 | 3.367 | 26 |
| 29 | Br 12 | 0.0000 0.0200 0.0000 | 0.28 | 1.726 | 22 |
| 30 | Br 12 | 0.0000 0.0069 0.0188 | 0.27 | 1.636 | 24 |
| 31 | Br 15 | 0.0200 −0.0000 −0.0000 | 0.34 | 2.852 | 24 |
| 32 | Br 15 | 0.0000 0.0200 0.0000 | 0.24 | 1.745 | 24 |
| 33 | Br 15 | 0.0000 0.0069 0.0188 | 0.32 | 1.758 | 25 |
| 34 | Br 20 | 0.0200 −0.0000 −0.0000 | 0.72 | 3.294 | 22 |
| 35 | Br 20 | 0.0000 0.0200 0.0000 | 0.48 | 1.649 | 24 |
| 36 | Br 20 | 0.0000 0.0069 0.0188 | 0.32 | 1.776 | 25 |
| 37 | Br 22 | 0.0200 −0.0000 −0.0000 | 0.20 | 0.934 | 22 |
| 38 | Br 22 | 0.0000 0.0200 0.0000 | 0.75 | 3.672 | 25 |
| 39 | Br 22 | 0.0000 0.0069 0.0188 | 0.66 | 3.680 | 28 |
| 40 | Sr 27 | 0.0200 −0.0000 −0.0000 | 1.10 | 5.520 | 24 |
| 41 | Sr 27 | 0.0000 0.0200 0.0000 | 0.96 | 4.740 | 22 |
| 42 | Sr 27 | 0.0000 0.0069 0.0188 | 0.93 | 4.653 | 25 |
| 43 | Sr 28 | 0.0200 −0.0000 −0.0000 | 1.10 | 5.536 | 24 |
| 44 | Sr 28 | 0.0000 0.0200 0.0000 | 0.92 | 4.633 | 24 |
| 45 | Sr 28 | 0.0000 0.0069 0.0188 | 0.95 | 4.727 | 22 |
| 46 | Cs 29 | 0.0200 −0.0000 −0.0000 | 0.12 | 0.791 | 26 |
| 47 | Cs 29 | 0.0000 0.0200 0.0000 | 0.18 | 1.249 | 27 |
| 48 | Cs 29 | 0.0000 0.0069 0.0188 | 0.20 | 1.226 | 26 |
| 49 | Cs 30 | 0.0200 −0.0000 −0.0000 | 0.19 | 0.792 | 22 |
| 50 | Cs 30 | 0.0000 0.0200 0.0000 | 0.34 | 1.218 | 29 |
| 51 | Cs 30 | 0.0000 0.0069 0.0188 | 0.31 | 1.337 | 28 |
| 52 | Cs 31 | 0.0200 −0.0000 −0.0000 | 0.27 | 0.788 | 24 |
| 53 | Cs 31 | 0.0000 0.0200 0.0000 | 0.43 | 1.234 | 23 |
| 54 | Cs 31 | 0.0000 0.0069 0.0188 | 0.28 | 1.241 | 26 |
| 55 | Cs 35 | 0.0200 −0.0000 −0.0000 | 0.16 | 0.877 | 22 |
| 56 | Cs 35 | 0.0000 0.0200 0.0000 | 0.18 | 1.357 | 22 |
| 57 | Cs 35 | 0.0000 0.0069 0.0188 | 0.15 | 1.347 | 25 |
| 58 | Hg 37 | 0.0200 −0.0000 −0.0000 | 0.33 | 1.652 | 24 |
| 59 | Hg 37 | 0.0000 0.0200 0.0000 | 1.64 | 8.196 | 34 |
| 60 | Hg 37 | 0.0000 0.0069 0.0188 | 1.62 | 8.123 | 24 |
| 61 | Pb 38 | 0.0200 −0.0000 −0.0000 | 0.88 | 4.285 | 27 |
| 62 | Pb 38 | 0.0000 0.0200 0.0000 | 1.23 | 4.829 | 25 |
| 63 | Pb 38 | 0.0000 0.0069 0.0188 | 1.26 | 4.844 | 25 |
| 64 | Pb 39 | 0.0200 −0.0000 −0.0000 | 0.77 | 3.837 | 28 |
| 65 | Pb 39 | 0.0000 0.0200 0.0000 | 0.99 | 4.974 | 25 |
| 66 | Pb 39 | 0.0000 0.0069 0.0188 | 0.99 | 4.954 | 26 |
| 67 | Mn 1 | −0.0200 0.0000 0.0000 | 0.76 | 3.842 | 25 |
| 68 | Mn 1 | −0.0000 −0.0200 −0.0000 | 0.72 | 4.197 | 25 |
| 69 | Mn 1 | −0.0000 −0.0069 −0.0188 | 0.84 | 3.788 | 23 |
| 70 | Br 3 | −0.0200 0.0000 0.0000 | 1.15 | 2.870 | 26 |
| 71 | Br 3 | −0.0000 −0.0200 −0.0000 | 0.29 | 1.870 | 26 |
| 72 | Br 3 | −0.0000 −0.0069 −0.0188 | 0.55 | 1.836 | 25 |
| 73 | Br 4 | −0.0200 0.0000 0.0000 | 0.08 | 0.647 | 24 |
| 74 | Br 4 | −0.0000 −0.0200 −0.0000 | 1.24 | 4.772 | 22 |
| 75 | Br 4 | −0.0000 −0.0069 −0.0188 | 1.26 | 4.796 | 26 |
| 76 | Br 5 | −0.0200 0.0000 0.0000 | 0.90 | 2.886 | 27 |
| 77 | Br 5 | −0.0000 −0.0200 −0.0000 | 0.52 | 1.863 | 28 |
| 78 | Br 5 | −0.0000 −0.0069 −0.0188 | 0.21 | 1.846 | 27 |
| 79 | Br 6 | −0.0200 0.0000 0.0000 | 0.67 | 3.382 | 26 |
| 80 | Br 6 | −0.0000 −0.0200 −0.0000 | 0.59 | 1.653 | 26 |
| 81 | Br 6 | −0.0000 −0.0069 −0.0188 | 0.40 | 1.690 | 22 |
| 82 | Br 7 | −0.0200 0.0000 0.0000 | 0.11 | 0.473 | 24 |
| 83 | Br 7 | −0.0000 −0.0200 −0.0000 | 0.46 | 4.051 | 27 |
| 84 | Br 7 | −0.0000 −0.0069 −0.0188 | 0.54 | 4.031 | 25 |
| 85 | Br 8 | −0.0200 0.0000 0.0000 | 0.62 | 3.100 | 23 |
| 86 | Br 8 | −0.0000 −0.0200 −0.0000 | 0.35 | 1.729 | 24 |
| 87 | Br 8 | −0.0000 −0.0069 −0.0188 | 0.44 | 1.675 | 26 |
| 88 | Br 10 | −0.0200 0.0000 0.0000 | 0.19 | 0.940 | 28 |
| 89 | Br 10 | −0.0000 −0.0200 −0.0000 | 0.72 | 3.646 | 28 |
| 90 | Br 10 | −0.0000 −0.0069 −0.0188 | 0.72 | 3.673 | 25 |
| 91 | Br 11 | −0.0200 0.0000 0.0000 | 0.63 | 2.866 | 22 |
| 92 | Br 11 | −0.0000 −0.0200 −0.0000 | 0.37 | 1.733 | 25 |
| 93 | Br 11 | −0.0000 −0.0069 −0.0188 | 0.39 | 1.773 | 24 |
| 94 | Br 12 | −0.0200 0.0000 0.0000 | 0.80 | 3.242 | 22 |
| 95 | Br 12 | −0.0000 −0.0200 −0.0000 | 0.42 | 1.747 | 25 |
| 96 | Br 12 | −0.0000 −0.0069 −0.0188 | 0.39 | 1.607 | 24 |
| 97 | Br 15 | −0.0200 0.0000 0.0000 | 0.78 | 2.828 | 27 |
| 98 | Br 15 | −0.0000 −0.0200 −0.0000 | 0.44 | 1.730 | 24 |
| 99 | Br 15 | −0.0000 −0.0069 −0.0188 | 0.38 | 1.742 | 26 |
| 100 | Br 20 | −0.0200 0.0000 0.0000 | 0.57 | 3.124 | 23 |
| 101 | Br 20 | −0.0000 −0.0200 −0.0000 | 0.17 | 1.633 | 28 |
| 102 | Br 20 | −0.0000 −0.0069 −0.0188 | 0.39 | 1.789 | 24 |
| 103 | Br 22 | −0.0200 0.0000 0.0000 | 0.18 | 0.911 | 22 |
| 104 | Br 22 | −0.0000 −0.0200 −0.0000 | 0.71 | 3.586 | 22 |
| 105 | Br 22 | −0.0000 −0.0069 −0.0188 | 0.80 | 3.630 | 25 |
| 106 | Cs 29 | −0.0200 0.0000 0.0000 | 0.19 | 0.805 | 26 |
| 107 | Cs 29 | −0.0000 −0.0200 −0.0000 | 0.33 | 1.277 | 23 |
| 108 | Cs 29 | −0.0000 −0.0069 −0.0188 | 0.30 | 1.304 | 26 |
| 109 | Cs 30 | −0.0200 0.0000 0.0000 | 0.14 | 0.805 | 25 |
| 110 | Cs 30 | −0.0000 −0.0200 −0.0000 | 0.16 | 1.252 | 23 |
| 111 | Cs 30 | −0.0000 −0.0069 −0.0188 | 0.21 | 1.322 | 25 |
| 112 | Cs 31 | −0.0200 0.0000 0.0000 | 0.04 | 0.782 | 25 |
| 113 | Cs 31 | −0.0000 −0.0200 −0.0000 | 0.06 | 1.206 | 23 |
| 114 | Cs 31 | −0.0000 −0.0069 −0.0188 | 0.19 | 1.198 | 25 |
| 115 | Cs 35 | −0.0200 0.0000 0.0000 | 0.20 | 0.890 | 26 |
| 116 | Cs 35 | −0.0000 −0.0200 −0.0000 | 0.37 | 1.355 | 24 |
| 117 | Cs 35 | −0.0000 −0.0069 −0.0188 | 0.37 | 1.354 | 29 |
| 118 | Pb 38 | −0.0200 0.0000 0.0000 | 0.84 | 4.289 | 28 |
| 119 | Pb 38 | −0.0000 −0.0200 −0.0000 | 0.73 | 4.912 | 22 |
| 120 | Pb 38 | −0.0000 −0.0069 −0.0188 | 0.69 | 4.948 | 25 |
| 121 | Sr 27 | −0.0200 0.0000 0.0000 | 1.10 | 5.520 | 27 |
| 122 | Sr 27 | −0.0000 −0.0200 −0.0000 | 0.94 | 4.743 | 24 |
| 123 | Sr 27 | −0.0000 −0.0069 −0.0188 | 0.93 | 4.662 | 28 |
| 124 | Sr 28 | −0.0200 0.0000 0.0000 | 1.11 | 5.536 | 27 |
| 125 | Sr 28 | −0.0000 −0.0200 −0.0000 | 0.94 | 4.627 | 22 |
| 126 | Sr 28 | −0.0000 −0.0069 −0.0188 | 0.95 | 4.726 | 22 |
| 127 | Hg 37 | −0.0200 0.0000 0.0000 | 0.34 | 1.650 | 22 |
| 128 | Hg 37 | −0.0000 −0.0200 −0.0000 | 1.64 | 8.225 | 28 |
| 129 | Hg 37 | −0.0000 −0.0069 −0.0188 | 1.62 | 8.111 | 25 |
| 130 | Pb 39 | −0.0200 0.0000 0.0000 | 0.77 | 3.837 | 27 |
| 131 | Pb 39 | −0.0000 −0.0200 −0.0000 | 0.99 | 4.976 | 27 |
| 132 | Pb 39 | −0.0000 −0.0069 −0.0188 | 0.99 | 4.952 | 28 |

## The run that the report quotes

```
DAV:  22    -0.876966456391E+03    0.17922E-05   -0.66233E-06  8944   0.108E-02    0.135E-02
DAV:  23    -0.876966467655E+03   -0.11264E-04   -0.96005E-07  5552   0.111E-02    0.555E-03
DAV:  24    -0.876966477753E+03   -0.10097E-04   -0.22146E-06  6216   0.114E-02    0.490E-03
DAV:  25    -0.876966475885E+03    0.18673E-05   -0.14086E-06  5592   0.137E-02    0.336E-03
DAV:  26    -0.876966472556E+03    0.33294E-05   -0.14011E-06  5624   0.121E-02    0.193E-03
DAV:  27    -0.876966470053E+03    0.25030E-05   -0.10577E-06  5336   0.115E-02    0.102E-03
DAV:  28    -0.876966470814E+03   -0.76129E-06   -0.78636E-07  5248   0.939E-03
   1 F= -.87696647E+03 E0= -.87696647E+03  d E =-.758580E-16  mag=    10.0000
```

```
  FREE ENERGIE OF THE ION-ELECTRON SYSTEM (eV)
  ---------------------------------------------------
  free  energy   TOTEN  =      -876.96647081 eV

  energy  without entropy=     -876.96647081  energy(sigma->0) =     -876.96647081
 POSITION                                       TOTAL-FORCE (eV/Angst)
 -----------------------------------------------------------------------------------
      4.00723     11.70248      3.24661        -0.002918     -0.010173      0.016355
      4.01504      7.06692      9.89058         0.002435     -0.000638     -0.001593
      5.90106      5.98574     11.39833         0.035553     -0.008170      0.016279
      0.03552     16.64168     11.66512        -0.001924     -0.058738     -0.039027
      5.92719     12.75072      1.76084         0.014720      0.006082     -0.009809
      6.65428     15.59033      7.71070         0.001432      0.012361      0.000021
      0.01860     11.81147      8.22321         0.000844     -0.010882     -0.002782
      5.38604     13.34910     10.99865         0.000831      0.002470      0.004656
      2.12122     12.78367      1.73886        -0.027404      0.003378     -0.009990
      3.98969      9.46897      1.75887         0.000233     -0.000049     -0.002243
      2.09940     10.58790      4.82116         0.002885      0.002485     -0.000084
      1.37605     12.56991     12.00756         0.005602      0.006268      0.001053
      4.03258      9.30044     11.37832        -0.000280      0.005863      0.002897
      2.63623      5.42031      2.13854         0.002222      0.001480     -0.006070
      5.86943     10.55122      4.85107         0.010427      0.006227     -0.001686
      8.00367      6.95794      4.91398        -0.000794      0.023921      0.011138
      5.92288      8.18150      8.31603         0.000502      0.000706     -0.004700
      6.64622      6.19949      1.12963        -0.008042     -0.000995     -0.003054
      7.98675      2.12773      1.47207         0.002520     -0.078815     -0.055070
      5.37213      3.84496      4.34801        -0.004531     -0.007922      0.006344
      2.15284      8.21818      8.28612        -0.013787     -0.002987     -0.003144
      4.01609      4.92846      8.26545        -0.000221     -0.006681     -0.000224
      2.09508      6.01869     11.37635        -0.022490     -0.010939      0.015961
      1.36799      3.17908      5.42649         0.000820     -0.014416      0.003842
      4.00619     13.84094      4.87174         0.000332      0.001363     -0.005080
      2.65014     14.92445      8.78918         0.001738      0.007100     -0.002741
      4.00355      6.97937      0.00544         0.000736     -0.005352      0.001266
      4.00451      2.40184      6.56220        -0.000707      0.004686     -0.002104
      7.98822     13.78258      4.74974         0.001920      0.009120      0.002666
      7.99683      9.58278      1.79832        -0.001149     -0.011402     -0.000214
      4.02253     11.55848      8.06799        -0.005490     -0.008314      0.003178
      3.99974      7.21093      5.06920         0.005529      0.005145     -0.002185
      0.02544      9.18663     11.33887         0.000864      0.002285      0.005177
      0.03405      4.98683      8.38745        -0.001587     -0.003196     -0.003723
      3.99640      2.05153      1.42496         0.001101      0.010241      0.003247
      4.02587     16.71788     11.71223        -0.001142     -0.004881     -0.007591
      0.01323     13.94572      0.01277        -0.000649      0.164432      0.083430
      0.02264     14.15787      9.91000        -0.001055     -0.024799     -0.018417
      0.01421      9.38819      6.56955         0.000008     -0.006862      0.001495
      7.99963      4.61154      3.22719         0.000914      0.000599      0.002524
 -----------------------------------------------------------------------------------
    total drift:                               -0.000052      0.000773      0.000043
```

## Frequencies at the wave vectors that the supercell holds, in THz

Further known sources of error: the phonons' missing dipole–dipole term.
